# Tests for magnetic moments: SbWS4F

The nominal charges in SbWS4F are Sb +3, W +6, S -2 and F -1.

Our DFT code, spin-polarised r²SCAN, polymorph S1, seeded moments: parallel (some lines and columns)
Crystal: 42 atoms, lattice volume = 922.268 Å³
Starting moments: Σ|m| = 42 μB on 42 of 42 sites
SCF iter   1: F=-127902.982343 eV  dr2=1.18e2  M=4.094 μB ∫|m|=6.260 μB
SCF iter   2: F=-127991.884705 eV  dr2=1.27e1  M=0.000 μB ∫|m|=3.276 μB
SCF iter  10: F=-127996.575718 eV  dr2=2.59e-4  M=0.000 μB ∫|m|=0.169 μB
SCF iter  19: F=-127996.576390 eV  dr2=3.81e-10  M=0.000 μB ∫|m|=0.000 μB
SCF converged after 19 iterations
Magnetization: 0.0000 μB (180.0000 up, 180.0000 down)
Absolute magnetization: 0.0001 μB (∫|ρ↑−ρ↓|, with the PAW one-centre terms)
E sigma→0 (E₀):  -127996.576390 eV

Our DFT code, spin-polarised r²SCAN, polymorph S1, seeded moments: opposed 1 (some lines and columns)
Crystal: 42 atoms, lattice volume = 922.268 Å³
Starting moments: Σ|m| = 42 μB on 42 of 42 sites
SCF iter   1: F=-127935.195052 eV  dr2=8.44e1  M=0.276 μB ∫|m|=9.563 μB
SCF iter   2: F=-127990.109274 eV  dr2=1.40e1  M=0.000 μB ∫|m|=6.820 μB
SCF iter  11: F=-127996.576003 eV  dr2=6.58e-5  M=0.000 μB ∫|m|=0.132 μB
SCF iter  21: F=-127996.576390 eV  dr2=7.31e-11  M=0.000 μB ∫|m|=0.000 μB
SCF converged after 21 iterations
Magnetization: 0.0000 μB (180.0000 up, 180.0000 down)
Absolute magnetization: 0.0001 μB (∫|ρ↑−ρ↓|, with the PAW one-centre terms)
E sigma→0 (E₀):  -127996.576390 eV

Our DFT code, spin-polarised r²SCAN, polymorph S1, seeded moments: opposed 2 (some lines and columns)
Crystal: 42 atoms, lattice volume = 922.268 Å³
Starting moments: Σ|m| = 42 μB on 42 of 42 sites
SCF iter   1: F=-127934.783068 eV  dr2=8.49e1  M=0.587 μB ∫|m|=8.972 μB
SCF iter   2: F=-127990.132463 eV  dr2=1.41e1  M=0.000 μB ∫|m|=6.282 μB
SCF iter  11: F=-127996.576110 eV  dr2=6.25e-5  M=0.000 μB ∫|m|=0.109 μB
SCF iter  21: F=-127996.576390 eV  dr2=2.99e-11  M=0.000 μB ∫|m|=0.000 μB
SCF converged after 21 iterations
Magnetization: 0.0000 μB (180.0000 up, 180.0000 down)
Absolute magnetization: 0.0001 μB (∫|ρ↑−ρ↓|, with the PAW one-centre terms)
E sigma→0 (E₀):  -127996.576390 eV

Our DFT code, spin-polarised r²SCAN, polymorph S27, seeded moments: parallel (some lines and columns)
Crystal: 42 atoms, lattice volume = 919.639 Å³
Starting moments: Σ|m| = 42 μB on 42 of 42 sites
SCF iter   1: F=-127890.451538 eV  dr2=1.30e2  M=4.685 μB ∫|m|=6.633 μB
SCF iter   2: F=-127991.528562 eV  dr2=1.31e1  M=0.000 μB ∫|m|=3.297 μB
SCF iter  10: F=-127996.330007 eV  dr2=4.95e-4  M=0.000 μB ∫|m|=0.171 μB
SCF iter  19: F=-127996.330780 eV  dr2=5.58e-10  M=0.000 μB ∫|m|=0.000 μB
SCF converged after 19 iterations
Magnetization: 0.0000 μB (180.0000 up, 180.0000 down)
Absolute magnetization: 0.0001 μB (∫|ρ↑−ρ↓|, with the PAW one-centre terms)
E sigma→0 (E₀):  -127996.330780 eV

Our DFT code, spin-polarised r²SCAN, polymorph S27, seeded moments: opposed 1 (some lines and columns)
Crystal: 42 atoms, lattice volume = 919.639 Å³
Starting moments: Σ|m| = 42 μB on 42 of 42 sites
SCF iter   1: F=-127928.632718 eV  dr2=9.07e1  M=-0.476 μB ∫|m|=9.618 μB
SCF iter   2: F=-127991.737352 eV  dr2=1.09e1  M=0.000 μB ∫|m|=6.755 μB
SCF iter  11: F=-127996.330282 eV  dr2=9.52e-5  M=0.000 μB ∫|m|=0.151 μB
SCF iter  21: F=-127996.330780 eV  dr2=4.61e-11  M=0.000 μB ∫|m|=0.000 μB
SCF converged after 21 iterations
Magnetization: 0.0000 μB (180.0000 up, 180.0000 down)
Absolute magnetization: 0.0001 μB (∫|ρ↑−ρ↓|, with the PAW one-centre terms)
E sigma→0 (E₀):  -127996.330780 eV

Our DFT code, spin-polarised r²SCAN, polymorph S27, seeded moments: opposed 2 (some lines and columns)
Crystal: 42 atoms, lattice volume = 919.639 Å³
Starting moments: Σ|m| = 42 μB on 42 of 42 sites
SCF iter   1: F=-127928.553514 eV  dr2=9.09e1  M=-0.430 μB ∫|m|=8.484 μB
SCF iter   2: F=-127990.570055 eV  dr2=1.32e1  M=0.000 μB ∫|m|=5.689 μB
SCF iter  11: F=-127996.330527 eV  dr2=7.09e-5  M=0.000 μB ∫|m|=0.099 μB
SCF iter  21: F=-127996.330780 eV  dr2=3.28e-11  M=0.000 μB ∫|m|=0.000 μB
SCF converged after 21 iterations
Magnetization: 0.0000 μB (180.0000 up, 180.0000 down)
Absolute magnetization: 0.0001 μB (∫|ρ↑−ρ↓|, with the PAW one-centre terms)
E sigma→0 (E₀):  -127996.330780 eV

Our DFT code, spin-polarised r²SCAN, polymorph S35, seeded moments: parallel (some lines and columns)
Crystal: 42 atoms, lattice volume = 940.027 Å³
Starting moments: Σ|m| = 42 μB on 42 of 42 sites
SCF iter   1: F=-127923.814600 eV  dr2=9.54e1  M=2.855 μB ∫|m|=5.605 μB
SCF iter   2: F=-127990.831778 eV  dr2=1.40e1  M=0.000 μB ∫|m|=3.248 μB
SCF iter  10: F=-127996.422831 eV  dr2=4.42e-4  M=0.000 μB ∫|m|=0.184 μB
SCF iter  19: F=-127996.423674 eV  dr2=4.49e-10  M=0.000 μB ∫|m|=0.000 μB
SCF converged after 19 iterations
Magnetization: 0.0000 μB (180.0000 up, 180.0000 down)
Absolute magnetization: 0.0001 μB (∫|ρ↑−ρ↓|, with the PAW one-centre terms)
E sigma→0 (E₀):  -127996.423674 eV

Our DFT code, spin-polarised r²SCAN, polymorph S35, seeded moments: opposed 1 (some lines and columns)
Crystal: 42 atoms, lattice volume = 940.027 Å³
Starting moments: Σ|m| = 42 μB on 42 of 42 sites
SCF iter   1: F=-127943.245878 eV  dr2=7.52e1  M=0.277 μB ∫|m|=9.274 μB
SCF iter   2: F=-127990.377063 eV  dr2=1.33e1  M=0.000 μB ∫|m|=6.701 μB
SCF iter  11: F=-127996.423333 eV  dr2=6.35e-5  M=0.000 μB ∫|m|=0.121 μB
SCF iter  21: F=-127996.423674 eV  dr2=2.78e-11  M=0.000 μB ∫|m|=0.000 μB
SCF converged after 21 iterations
Magnetization: 0.0000 μB (180.0000 up, 180.0000 down)
Absolute magnetization: 0.0001 μB (∫|ρ↑−ρ↓|, with the PAW one-centre terms)
E sigma→0 (E₀):  -127996.423674 eV

Our DFT code, spin-polarised r²SCAN, polymorph S35, seeded moments: opposed 2 (some lines and columns)
Crystal: 42 atoms, lattice volume = 940.027 Å³
Starting moments: Σ|m| = 42 μB on 42 of 42 sites
SCF iter   1: F=-127951.681507 eV  dr2=6.67e1  M=-0.163 μB ∫|m|=8.198 μB
SCF iter   2: F=-127990.449368 eV  dr2=1.31e1  M=0.000 μB ∫|m|=6.091 μB
SCF iter  11: F=-127996.423329 eV  dr2=6.51e-5  M=0.000 μB ∫|m|=0.125 μB
SCF iter  21: F=-127996.423674 eV  dr2=2.60e-11  M=0.000 μB ∫|m|=0.000 μB
SCF converged after 21 iterations
Magnetization: 0.0000 μB (180.0000 up, 180.0000 down)
Absolute magnetization: 0.0001 μB (∫|ρ↑−ρ↓|, with the PAW one-centre terms)
E sigma→0 (E₀):  -127996.423674 eV

Our DFT code, spin-polarised r²SCAN, polymorph S7, seeded moments: parallel (some lines and columns)
Crystal: 42 atoms, lattice volume = 923.043 Å³
Starting moments: Σ|m| = 42 μB on 42 of 42 sites
SCF iter   1: F=-127894.147066 eV  dr2=1.26e2  M=4.727 μB ∫|m|=6.614 μB
SCF iter   2: F=-127991.480727 eV  dr2=1.34e1  M=0.000 μB ∫|m|=3.303 μB
SCF iter  10: F=-127996.463841 eV  dr2=5.02e-4  M=0.000 μB ∫|m|=0.176 μB
SCF iter  19: F=-127996.464651 eV  dr2=6.06e-10  M=0.000 μB ∫|m|=0.000 μB
SCF converged after 19 iterations
Magnetization: 0.0000 μB (180.0000 up, 180.0000 down)
Absolute magnetization: 0.0001 μB (∫|ρ↑−ρ↓|, with the PAW one-centre terms)
E sigma→0 (E₀):  -127996.464651 eV

Our DFT code, spin-polarised r²SCAN, polymorph S7, seeded moments: opposed 1 (some lines and columns)
Crystal: 42 atoms, lattice volume = 923.043 Å³
Starting moments: Σ|m| = 42 μB on 42 of 42 sites
SCF iter   1: F=-127938.778604 eV  dr2=8.03e1  M=-0.234 μB ∫|m|=9.335 μB
SCF iter   2: F=-127991.615062 eV  dr2=1.13e1  M=0.000 μB ∫|m|=6.736 μB
SCF iter  11: F=-127996.464181 eV  dr2=9.23e-5  M=0.000 μB ∫|m|=0.146 μB
SCF iter  21: F=-127996.464651 eV  dr2=3.38e-11  M=0.000 μB ∫|m|=0.000 μB
SCF converged after 21 iterations
Magnetization: 0.0000 μB (180.0000 up, 180.0000 down)
Absolute magnetization: 0.0001 μB (∫|ρ↑−ρ↓|, with the PAW one-centre terms)
E sigma→0 (E₀):  -127996.464651 eV

Our DFT code, spin-polarised r²SCAN, polymorph S7, seeded moments: opposed 2 (some lines and columns)
Crystal: 42 atoms, lattice volume = 923.043 Å³
Starting moments: Σ|m| = 42 μB on 42 of 42 sites
SCF iter   1: F=-127934.487825 eV  dr2=8.47e1  M=-0.439 μB ∫|m|=8.673 μB
SCF iter   2: F=-127989.600364 eV  dr2=1.49e1  M=0.000 μB ∫|m|=6.038 μB
SCF iter  11: F=-127996.464297 eV  dr2=7.90e-5  M=0.000 μB ∫|m|=0.119 μB
SCF iter  21: F=-127996.464651 eV  dr2=3.11e-11  M=0.000 μB ∫|m|=0.000 μB
SCF converged after 21 iterations
Magnetization: 0.0000 μB (180.0000 up, 180.0000 down)
Absolute magnetization: 0.0001 μB (∫|ρ↑−ρ↓|, with the PAW one-centre terms)
E sigma→0 (E₀):  -127996.464651 eV

Our DFT code, spin-polarised r²SCAN, polymorph S8, seeded moments: parallel (some lines and columns)
Crystal: 42 atoms, lattice volume = 909.703 Å³
Starting moments: Σ|m| = 42 μB on 42 of 42 sites
SCF iter   1: F=-127889.081398 eV  dr2=1.32e2  M=4.664 μB ∫|m|=6.651 μB
SCF iter   2: F=-127991.558906 eV  dr2=1.30e1  M=0.000 μB ∫|m|=3.300 μB
SCF iter  10: F=-127996.338755 eV  dr2=3.57e-4  M=0.000 μB ∫|m|=0.103 μB
SCF iter  18: F=-127996.339120 eV  dr2=1.60e-9  M=0.000 μB ∫|m|=0.000 μB
SCF converged after 18 iterations
Magnetization: 0.0000 μB (180.0000 up, 180.0000 down)
Absolute magnetization: 0.0001 μB (∫|ρ↑−ρ↓|, with the PAW one-centre terms)
E sigma→0 (E₀):  -127996.339120 eV

Our DFT code, spin-polarised r²SCAN, polymorph S8, seeded moments: opposed 1 (some lines and columns)
Crystal: 42 atoms, lattice volume = 909.703 Å³
Starting moments: Σ|m| = 42 μB on 42 of 42 sites
SCF iter   1: F=-127912.176754 eV  dr2=1.08e2  M=1.418 μB ∫|m|=9.925 μB
SCF iter   2: F=-127989.646597 eV  dr2=1.46e1  M=0.000 μB ∫|m|=6.777 μB
SCF iter  11: F=-127996.338712 eV  dr2=8.52e-5  M=0.000 μB ∫|m|=0.133 μB
SCF iter  21: F=-127996.339120 eV  dr2=3.35e-11  M=0.000 μB ∫|m|=0.000 μB
SCF converged after 21 iterations
Magnetization: 0.0000 μB (180.0000 up, 180.0000 down)
Absolute magnetization: 0.0001 μB (∫|ρ↑−ρ↓|, with the PAW one-centre terms)
E sigma→0 (E₀):  -127996.339120 eV

Our DFT code, spin-polarised r²SCAN, polymorph S8, seeded moments: opposed 2 (some lines and columns)
Crystal: 42 atoms, lattice volume = 909.703 Å³
Starting moments: Σ|m| = 42 μB on 42 of 42 sites
SCF iter   1: F=-127908.968641 eV  dr2=1.11e2  M=1.404 μB ∫|m|=9.983 μB
SCF iter   2: F=-127990.276257 eV  dr2=1.38e1  M=0.000 μB ∫|m|=6.420 μB
SCF iter  11: F=-127996.338627 eV  dr2=9.15e-5  M=0.000 μB ∫|m|=0.147 μB
SCF iter  21: F=-127996.339120 eV  dr2=4.32e-11  M=0.000 μB ∫|m|=0.000 μB
SCF converged after 21 iterations
Magnetization: 0.0000 μB (180.0000 up, 180.0000 down)
Absolute magnetization: 0.0001 μB (∫|ρ↑−ρ↓|, with the PAW one-centre terms)
E sigma→0 (E₀):  -127996.339120 eV

Our DFT code, spin-polarised r²SCAN, polymorph S12, seeded moments: parallel (some lines and columns)
Crystal: 42 atoms, lattice volume = 922.016 Å³
Starting moments: Σ|m| = 42 μB on 42 of 42 sites
SCF iter   1: F=-127894.653528 eV  dr2=1.26e2  M=4.551 μB ∫|m|=6.538 μB
SCF iter   2: F=-127991.566357 eV  dr2=1.31e1  M=0.000 μB ∫|m|=3.279 μB
SCF iter  10: F=-127996.402679 eV  dr2=4.47e-4  M=0.000 μB ∫|m|=0.175 μB
SCF iter  19: F=-127996.403459 eV  dr2=5.45e-10  M=0.000 μB ∫|m|=0.000 μB
SCF converged after 19 iterations
Magnetization: 0.0000 μB (180.0000 up, 180.0000 down)
Absolute magnetization: 0.0001 μB (∫|ρ↑−ρ↓|, with the PAW one-centre terms)
E sigma→0 (E₀):  -127996.403459 eV

Our DFT code, spin-polarised r²SCAN, polymorph S12, seeded moments: opposed 1 (some lines and columns)
Crystal: 42 atoms, lattice volume = 922.016 Å³
Starting moments: Σ|m| = 42 μB on 42 of 42 sites
SCF iter   1: F=-127933.489183 eV  dr2=8.58e1  M=-0.178 μB ∫|m|=9.503 μB
SCF iter   2: F=-127991.713204 eV  dr2=1.10e1  M=0.000 μB ∫|m|=6.731 μB
SCF iter  11: F=-127996.402989 eV  dr2=9.21e-5  M=0.000 μB ∫|m|=0.146 μB
SCF iter  21: F=-127996.403459 eV  dr2=3.60e-11  M=0.000 μB ∫|m|=0.000 μB
SCF converged after 21 iterations
Magnetization: 0.0000 μB (180.0000 up, 180.0000 down)
Absolute magnetization: 0.0001 μB (∫|ρ↑−ρ↓|, with the PAW one-centre terms)
E sigma→0 (E₀):  -127996.403459 eV

Our DFT code, spin-polarised r²SCAN, polymorph S12, seeded moments: opposed 2 (some lines and columns)
Crystal: 42 atoms, lattice volume = 922.016 Å³
Starting moments: Σ|m| = 42 μB on 42 of 42 sites
SCF iter   1: F=-127928.316996 eV  dr2=9.11e1  M=0.353 μB ∫|m|=9.345 μB
SCF iter   2: F=-127991.890500 eV  dr2=1.09e1  M=0.000 μB ∫|m|=6.308 μB
SCF iter  11: F=-127996.402949 eV  dr2=9.53e-5  M=0.000 μB ∫|m|=0.148 μB
SCF iter  21: F=-127996.403459 eV  dr2=4.89e-11  M=0.000 μB ∫|m|=0.000 μB
SCF converged after 21 iterations
Magnetization: 0.0000 μB (180.0000 up, 180.0000 down)
Absolute magnetization: 0.0001 μB (∫|ρ↑−ρ↓|, with the PAW one-centre terms)
E sigma→0 (E₀):  -127996.403459 eV

Our DFT code, spin-polarised r²SCAN, polymorph S13, seeded moments: parallel (some lines and columns)
Crystal: 42 atoms, lattice volume = 919.265 Å³
Starting moments: Σ|m| = 42 μB on 42 of 42 sites
SCF iter   1: F=-127893.027780 eV  dr2=1.27e2  M=4.815 μB ∫|m|=6.684 μB
SCF iter   2: F=-127991.784289 eV  dr2=1.28e1  M=0.000 μB ∫|m|=3.293 μB
SCF iter  10: F=-127996.388809 eV  dr2=4.38e-4  M=0.000 μB ∫|m|=0.171 μB
SCF iter  19: F=-127996.389563 eV  dr2=5.00e-10  M=0.000 μB ∫|m|=0.000 μB
SCF converged after 19 iterations
Magnetization: 0.0000 μB (180.0000 up, 180.0000 down)
Absolute magnetization: 0.0001 μB (∫|ρ↑−ρ↓|, with the PAW one-centre terms)
E sigma→0 (E₀):  -127996.389563 eV

Our DFT code, spin-polarised r²SCAN, polymorph S13, seeded moments: opposed 1 (some lines and columns)
Crystal: 42 atoms, lattice volume = 919.265 Å³
Starting moments: Σ|m| = 42 μB on 42 of 42 sites
SCF iter   1: F=-127938.488767 eV  dr2=8.05e1  M=-0.266 μB ∫|m|=9.369 μB
SCF iter   2: F=-127991.591955 eV  dr2=1.12e1  M=0.000 μB ∫|m|=6.750 μB
SCF iter  11: F=-127996.389071 eV  dr2=9.37e-5  M=0.000 μB ∫|m|=0.150 μB
SCF iter  21: F=-127996.389563 eV  dr2=3.50e-11  M=0.000 μB ∫|m|=0.000 μB
SCF converged after 21 iterations
Magnetization: 0.0000 μB (180.0000 up, 180.0000 down)
Absolute magnetization: 0.0001 μB (∫|ρ↑−ρ↓|, with the PAW one-centre terms)
E sigma→0 (E₀):  -127996.389563 eV

Our DFT code, spin-polarised r²SCAN, polymorph S13, seeded moments: opposed 2 (some lines and columns)
Crystal: 42 atoms, lattice volume = 919.265 Å³
Starting moments: Σ|m| = 42 μB on 42 of 42 sites
SCF iter   1: F=-127938.268147 eV  dr2=8.08e1  M=0.369 μB ∫|m|=8.443 μB
SCF iter   2: F=-127988.991393 eV  dr2=1.57e1  M=0.000 μB ∫|m|=5.962 μB
SCF iter  11: F=-127996.389167 eV  dr2=7.81e-5  M=0.000 μB ∫|m|=0.132 μB
SCF iter  21: F=-127996.389563 eV  dr2=3.50e-11  M=0.000 μB ∫|m|=0.000 μB
SCF converged after 21 iterations
Magnetization: 0.0000 μB (180.0000 up, 180.0000 down)
Absolute magnetization: 0.0001 μB (∫|ρ↑−ρ↓|, with the PAW one-centre terms)
E sigma→0 (E₀):  -127996.389563 eV

Our DFT code, spin-polarised r²SCAN, polymorph S3, seeded moments: parallel (some lines and columns)
Crystal: 42 atoms, lattice volume = 915.711 Å³
Starting moments: Σ|m| = 42 μB on 42 of 42 sites
SCF iter   1: F=-127895.932864 eV  dr2=1.25e2  M=4.296 μB ∫|m|=6.464 μB
SCF iter   2: F=-127992.459100 eV  dr2=1.09e1  M=0.000 μB ∫|m|=3.230 μB
SCF iter  10: F=-127996.368410 eV  dr2=2.54e-4  M=0.000 μB ∫|m|=0.098 μB
SCF iter  19: F=-127996.368709 eV  dr2=3.30e-10  M=0.000 μB ∫|m|=0.000 μB
SCF converged after 19 iterations
Magnetization: 0.0000 μB (180.0000 up, 180.0000 down)
Absolute magnetization: 0.0001 μB (∫|ρ↑−ρ↓|, with the PAW one-centre terms)
E sigma→0 (E₀):  -127996.368709 eV

Our DFT code, spin-polarised r²SCAN, polymorph S3, seeded moments: opposed 1 (some lines and columns)
Crystal: 42 atoms, lattice volume = 915.711 Å³
Starting moments: Σ|m| = 42 μB on 42 of 42 sites
SCF iter   1: F=-127933.198764 eV  dr2=8.66e1  M=-0.084 μB ∫|m|=9.367 μB
SCF iter   2: F=-127989.786044 eV  dr2=1.42e1  M=0.000 μB ∫|m|=6.781 μB
SCF iter  11: F=-127996.368311 eV  dr2=6.84e-5  M=0.000 μB ∫|m|=0.134 μB
SCF iter  21: F=-127996.368709 eV  dr2=3.51e-11  M=0.000 μB ∫|m|=0.000 μB
SCF converged after 21 iterations
Magnetization: 0.0000 μB (180.0000 up, 180.0000 down)
Absolute magnetization: 0.0001 μB (∫|ρ↑−ρ↓|, with the PAW one-centre terms)
E sigma→0 (E₀):  -127996.368709 eV

Our DFT code, spin-polarised r²SCAN, polymorph S3, seeded moments: opposed 2 (some lines and columns)
Crystal: 42 atoms, lattice volume = 915.711 Å³
Starting moments: Σ|m| = 42 μB on 42 of 42 sites
SCF iter   1: F=-127923.548899 eV  dr2=9.64e1  M=-0.739 μB ∫|m|=9.126 μB
SCF iter   2: F=-127990.154170 eV  dr2=1.39e1  M=0.000 μB ∫|m|=5.762 μB
SCF iter  11: F=-127996.368534 eV  dr2=6.79e-5  M=0.000 μB ∫|m|=0.076 μB
SCF iter  20: F=-127996.368709 eV  dr2=1.19e-10  M=0.000 μB ∫|m|=0.000 μB
SCF converged after 20 iterations
Magnetization: 0.0000 μB (180.0000 up, 180.0000 down)
Absolute magnetization: 0.0001 μB (∫|ρ↑−ρ↓|, with the PAW one-centre terms)
E sigma→0 (E₀):  -127996.368709 eV

Our DFT code, spin-polarised r²SCAN, polymorph S4, seeded moments: parallel (some lines and columns)
Crystal: 42 atoms, lattice volume = 918.509 Å³
Starting moments: Σ|m| = 42 μB on 42 of 42 sites
SCF iter   1: F=-127896.913805 eV  dr2=1.24e2  M=4.263 μB ∫|m|=6.443 μB
SCF iter   2: F=-127992.489059 eV  dr2=1.09e1  M=0.000 μB ∫|m|=3.223 μB
SCF iter  10: F=-127996.384970 eV  dr2=2.63e-4  M=0.000 μB ∫|m|=0.099 μB
SCF iter  19: F=-127996.385281 eV  dr2=3.62e-10  M=0.000 μB ∫|m|=0.000 μB
SCF converged after 19 iterations
Magnetization: 0.0000 μB (180.0000 up, 180.0000 down)
Absolute magnetization: 0.0001 μB (∫|ρ↑−ρ↓|, with the PAW one-centre terms)
E sigma→0 (E₀):  -127996.385281 eV

Our DFT code, spin-polarised r²SCAN, polymorph S4, seeded moments: opposed 1 (some lines and columns)
Crystal: 42 atoms, lattice volume = 918.509 Å³
Starting moments: Σ|m| = 42 μB on 42 of 42 sites
SCF iter   1: F=-127933.480299 eV  dr2=8.63e1  M=-0.059 μB ∫|m|=9.368 μB
SCF iter   2: F=-127989.832668 eV  dr2=1.41e1  M=0.000 μB ∫|m|=6.780 μB
SCF iter  11: F=-127996.384874 eV  dr2=6.77e-5  M=0.000 μB ∫|m|=0.136 μB
SCF iter  21: F=-127996.385281 eV  dr2=3.78e-11  M=0.000 μB ∫|m|=0.000 μB
SCF converged after 21 iterations
Magnetization: 0.0000 μB (180.0000 up, 180.0000 down)
Absolute magnetization: 0.0001 μB (∫|ρ↑−ρ↓|, with the PAW one-centre terms)
E sigma→0 (E₀):  -127996.385281 eV

Our DFT code, spin-polarised r²SCAN, polymorph S4, seeded moments: opposed 2 (some lines and columns)
Crystal: 42 atoms, lattice volume = 918.509 Å³
Starting moments: Σ|m| = 42 μB on 42 of 42 sites
SCF iter   1: F=-127923.807314 eV  dr2=9.61e1  M=-0.148 μB ∫|m|=9.209 μB
SCF iter   2: F=-127989.621494 eV  dr2=1.47e1  M=0.000 μB ∫|m|=6.073 μB
SCF iter  11: F=-127996.384951 eV  dr2=7.63e-5  M=0.000 μB ∫|m|=0.117 μB
SCF iter  21: F=-127996.385281 eV  dr2=4.56e-11  M=0.000 μB ∫|m|=0.000 μB
SCF converged after 21 iterations
Magnetization: 0.0000 μB (180.0000 up, 180.0000 down)
Absolute magnetization: 0.0001 μB (∫|ρ↑−ρ↓|, with the PAW one-centre terms)
E sigma→0 (E₀):  -127996.385281 eV

Our DFT code, spin-polarised r²SCAN, polymorph S5, seeded moments: parallel (some lines and columns)
Crystal: 42 atoms, lattice volume = 926.974 Å³
Starting moments: Σ|m| = 42 μB on 42 of 42 sites
SCF iter   1: F=-127898.578864 eV  dr2=1.22e2  M=4.307 μB ∫|m|=6.398 μB
SCF iter   2: F=-127992.276026 eV  dr2=1.18e1  M=0.000 μB ∫|m|=3.257 μB
SCF iter  10: F=-127996.474899 eV  dr2=2.64e-4  M=0.000 μB ∫|m|=0.093 μB
SCF iter  19: F=-127996.475185 eV  dr2=4.33e-10  M=0.000 μB ∫|m|=0.000 μB
SCF converged after 19 iterations
Magnetization: 0.0000 μB (180.0000 up, 180.0000 down)
Absolute magnetization: 0.0001 μB (∫|ρ↑−ρ↓|, with the PAW one-centre terms)
E sigma→0 (E₀):  -127996.475185 eV

Our DFT code, spin-polarised r²SCAN, polymorph S5, seeded moments: opposed 1 (some lines and columns)
Crystal: 42 atoms, lattice volume = 926.974 Å³
Starting moments: Σ|m| = 42 μB on 42 of 42 sites
SCF iter   1: F=-127934.192591 eV  dr2=8.52e1  M=0.263 μB ∫|m|=9.449 μB
SCF iter   2: F=-127990.107359 eV  dr2=1.38e1  M=0.000 μB ∫|m|=6.717 μB
SCF iter  11: F=-127996.474869 eV  dr2=6.52e-5  M=0.000 μB ∫|m|=0.115 μB
SCF iter  21: F=-127996.475185 eV  dr2=3.22e-11  M=0.000 μB ∫|m|=0.000 μB
SCF converged after 21 iterations
Magnetization: 0.0000 μB (180.0000 up, 180.0000 down)
Absolute magnetization: 0.0001 μB (∫|ρ↑−ρ↓|, with the PAW one-centre terms)
E sigma→0 (E₀):  -127996.475185 eV

Our DFT code, spin-polarised r²SCAN, polymorph S5, seeded moments: opposed 2 (some lines and columns)
Crystal: 42 atoms, lattice volume = 926.974 Å³
Starting moments: Σ|m| = 42 μB on 42 of 42 sites
SCF iter   1: F=-127942.641321 eV  dr2=7.68e1  M=-0.011 μB ∫|m|=8.252 μB
SCF iter   2: F=-127991.603027 eV  dr2=1.14e1  M=0.000 μB ∫|m|=5.878 μB
SCF iter  11: F=-127996.474923 eV  dr2=6.31e-5  M=0.000 μB ∫|m|=0.104 μB
SCF iter  20: F=-127996.475185 eV  dr2=8.37e-11  M=0.000 μB ∫|m|=0.000 μB
SCF converged after 20 iterations
Magnetization: 0.0000 μB (180.0000 up, 180.0000 down)
Absolute magnetization: 0.0002 μB (∫|ρ↑−ρ↓|, with the PAW one-centre terms)
E sigma→0 (E₀):  -127996.475185 eV

Our DFT code, spin-polarised r²SCAN, polymorph S52, seeded moments: parallel (some lines and columns)
Crystal: 42 atoms, lattice volume = 952.681 Å³
Starting moments: Σ|m| = 42 μB on 42 of 42 sites
SCF iter   1: F=-127928.994874 eV  dr2=9.12e1  M=2.186 μB ∫|m|=5.362 μB
SCF iter   2: F=-127990.669890 eV  dr2=1.43e1  M=0.000 μB ∫|m|=3.228 μB
SCF iter  10: F=-127996.439558 eV  dr2=3.27e-4  M=0.000 μB ∫|m|=0.176 μB
SCF iter  19: F=-127996.440300 eV  dr2=9.01e-10  M=0.000 μB ∫|m|=0.000 μB
SCF converged after 19 iterations
Magnetization: 0.0000 μB (180.0000 up, 180.0000 down)
Absolute magnetization: 0.0001 μB (∫|ρ↑−ρ↓|, with the PAW one-centre terms)
E sigma→0 (E₀):  -127996.440300 eV

Our DFT code, spin-polarised r²SCAN, polymorph S52, seeded moments: opposed 1 (some lines and columns)
Crystal: 42 atoms, lattice volume = 952.681 Å³
Starting moments: Σ|m| = 42 μB on 42 of 42 sites
SCF iter   1: F=-127946.117002 eV  dr2=7.30e1  M=0.340 μB ∫|m|=9.058 μB
SCF iter   2: F=-127991.625579 eV  dr2=1.12e1  M=0.000 μB ∫|m|=6.601 μB
SCF iter  11: F=-127996.439888 eV  dr2=7.85e-5  M=0.000 μB ∫|m|=0.132 μB
SCF iter  21: F=-127996.440300 eV  dr2=4.15e-11  M=0.000 μB ∫|m|=0.000 μB
SCF converged after 21 iterations
Magnetization: 0.0000 μB (180.0000 up, 180.0000 down)
Absolute magnetization: 0.0001 μB (∫|ρ↑−ρ↓|, with the PAW one-centre terms)
E sigma→0 (E₀):  -127996.440300 eV

Our DFT code, spin-polarised r²SCAN, polymorph S52, seeded moments: opposed 2 (some lines and columns)
Crystal: 42 atoms, lattice volume = 952.681 Å³
Starting moments: Σ|m| = 42 μB on 42 of 42 sites
SCF iter   1: F=-127950.197768 eV  dr2=6.90e1  M=-0.077 μB ∫|m|=8.288 μB
SCF iter   2: F=-127991.481032 eV  dr2=1.15e1  M=0.000 μB ∫|m|=6.149 μB
SCF iter  11: F=-127996.440030 eV  dr2=6.64e-5  M=0.000 μB ∫|m|=0.108 μB
SCF iter  21: F=-127996.440300 eV  dr2=3.69e-11  M=0.000 μB ∫|m|=0.000 μB
SCF converged after 21 iterations
Magnetization: 0.0000 μB (180.0000 up, 180.0000 down)
Absolute magnetization: 0.0001 μB (∫|ρ↑−ρ↓|, with the PAW one-centre terms)
E sigma→0 (E₀):  -127996.440300 eV

Our DFT code, spin-polarised r²SCAN, polymorph S6, seeded moments: parallel (some lines and columns)
Crystal: 42 atoms, lattice volume = 923.242 Å³
Starting moments: Σ|m| = 42 μB on 42 of 42 sites
SCF iter   1: F=-127895.776200 eV  dr2=1.24e2  M=4.640 μB ∫|m|=6.578 μB
SCF iter   2: F=-127992.173592 eV  dr2=1.13e1  M=0.000 μB ∫|m|=3.243 μB
SCF iter  10: F=-127996.467831 eV  dr2=2.87e-4  M=0.000 μB ∫|m|=0.104 μB
SCF iter  19: F=-127996.468171 eV  dr2=3.72e-10  M=0.000 μB ∫|m|=0.000 μB
SCF converged after 19 iterations
Magnetization: 0.0000 μB (180.0000 up, 180.0000 down)
Absolute magnetization: 0.0001 μB (∫|ρ↑−ρ↓|, with the PAW one-centre terms)
E sigma→0 (E₀):  -127996.468171 eV

Our DFT code, spin-polarised r²SCAN, polymorph S6, seeded moments: opposed 1 (some lines and columns)
Crystal: 42 atoms, lattice volume = 923.242 Å³
Starting moments: Σ|m| = 42 μB on 42 of 42 sites
SCF iter   1: F=-127938.964091 eV  dr2=8.01e1  M=-0.189 μB ∫|m|=9.367 μB
SCF iter   2: F=-127991.609921 eV  dr2=1.13e1  M=0.000 μB ∫|m|=6.767 μB
SCF iter  11: F=-127996.467676 eV  dr2=9.52e-5  M=0.000 μB ∫|m|=0.149 μB
SCF iter  21: F=-127996.468171 eV  dr2=3.50e-11  M=0.000 μB ∫|m|=0.000 μB
SCF converged after 21 iterations
Magnetization: 0.0000 μB (180.0000 up, 180.0000 down)
Absolute magnetization: 0.0001 μB (∫|ρ↑−ρ↓|, with the PAW one-centre terms)
E sigma→0 (E₀):  -127996.468171 eV

Our DFT code, spin-polarised r²SCAN, polymorph S6, seeded moments: opposed 2 (some lines and columns)
Crystal: 42 atoms, lattice volume = 923.242 Å³
Starting moments: Σ|m| = 42 μB on 42 of 42 sites
SCF iter   1: F=-127929.129403 eV  dr2=9.02e1  M=-0.366 μB ∫|m|=9.485 μB
SCF iter   2: F=-127990.785853 eV  dr2=1.29e1  M=0.000 μB ∫|m|=6.248 μB
SCF iter  11: F=-127996.467768 eV  dr2=7.58e-5  M=0.000 μB ∫|m|=0.132 μB
SCF iter  21: F=-127996.468171 eV  dr2=3.99e-11  M=0.000 μB ∫|m|=0.000 μB
SCF converged after 21 iterations
Magnetization: 0.0000 μB (180.0000 up, 180.0000 down)
Absolute magnetization: 0.0001 μB (∫|ρ↑−ρ↓|, with the PAW one-centre terms)
E sigma→0 (E₀):  -127996.468171 eV
